# Powder patterns and thermal motion: ZnFeNiI6, polymorph F2

DFT here is VASP in r²SCAN+rVV10.

The nominal charges in ZnFeNiI6 are Zn +2, Fe +2, Ni +2 and I -1.

Conventional cell of polymorph F2 at 300 K, from DFT's static cell and the learned potential's expansion by zero-point and thermal motion together
Polymorph F2 is an ensemble of orderings, and the values are those of ordering F2-18 (P1, 36 atoms) alone. It stands for 80% of the weight at 300 K, which is its own and that of any other orderings that weren't calculated and are assigned to it. It is periodic, so disorder among the sites isn't included.
| Space group | a (Å) | b | c | α (°) | β | γ |
| --- | --- | --- | --- | --- | --- | --- |
| P1 | 8.065 | 8.066 | 21.854 | 82.9 | 88.4 | 60.6 |

Its highest X-ray peaks from 2θ = 3.1° to 70°, simulated for a wavelength of 1.5406 Å and lines 0.12° wide, each given by the reflection that adds the most at its top, and how far the learned potential's own cell would shift that
| h k l | d (Å) | 2θ (°) | Peak's height (highest = 100) | Shift in 2θ (°) |
| --- | --- | --- | --- | --- |
| 0 0 3 | 7.224 | 12.24 | 90 | 0.09 |
| 0 0 6 | 3.612 | 24.63 | 66 | 0.19 |
| 2 0 −3 | 3.205 | 27.82 | 100 | 0.19 |
| 2 0 3 | 3.113 | 28.65 | 77 | 0.13 |
| 2 0 4 | 2.898 | 30.83 | 92 | 0.15 |
| 4 2 0 | 2.015 | 44.95 | 64 | 0.33 |

Mean square displacements in F2 at 300 K, in the learned potential (Å²)
| Fe | Ni | Zn | I |
| --- | --- | --- | --- |
| 0.0184 | 0.0153 | 0.0245 | 0.0188 |

Limits and warnings
Texture, absorption, anomalous scattering and diffuse scattering are left out.
Each ordering is periodic, so lines that come only from its order would be weaker, broader or absent in a disordered sample.
The neutron pattern is the nuclei's alone, with no magnetic lines.
In F2 43% of the rms force at 600 K isn't harmonic, so its values at that temperature and above are rough.
No separate long-range electric term is added to the phonons, so the splitting of longitudinal from transverse optical modes is missing at Γ and rough near it.
Fluorescence from Fe would raise the background at this wavelength (copper Kα₁).
